# Optical properties: ZnCr2CuI2Br8, polymorph F3

The nominal charges in ZnCr2CuI2Br8 are Zn +2, Cr +3, Cu +2, I -1 and Br -1.

Optical properties of ZnCr2CuI2Br8 in polymorph F3
Orderings: F3-15 (P1), 42 atoms, standing for 46% of the weight at 300 K; F3-262 (P1), 42 atoms, standing for 31% of the weight at 300 K; F3-566 (P1), 42 atoms, standing for 15% of the weight at 300 K
Each share includes any other orderings that were assigned to it
Spins: parallel, as relaxed; U − J: Cr 2.2 eV, as calculated in VASP for this composition, chosen within the range tried to match HSE06's moment
Method: independent electrons in r²SCAN+rVV10+U, shifted by 0.89 eV to HSE06's gap
Left out: excitons, local fields (not in the ±; a field response has them), transitions that need a phonon, spin–orbit coupling in the spectrum, bands over 24 eV up, transitions within an open shell
Not converged: absorption just above the edge, and so its onset and a film's efficiency
Not in the ±: the run with spin–orbit coupling ended with another net spin moment than the run without it (18.9 μB against 21.0 in F3-15; 18.9 μB against 21.0 in F3-262; 18.3 μB against 21.0 in F3-566), so the gap's change includes a change of the spins, and is unreliable


VASP, diagonal of the static dielectric tensor before the shift in ordering F3-15 (P1) (principal values and birefringence use the whole tensor)
     E(ev)        X           Y           Z
    0.000000    6.527281    5.552703    5.990454
mean from a separate sum over the same dipoles, which the values below use: 6.01

VASP, HSE06's levels at the band edges in ordering F3-15 (P1) (eV)
 spin component 1
 k-point     5 :      -0.3333    0.3333    0.5000
  band No.  band energies     occupation
    191       1.2089      1.00000
    192       1.3654      1.00000
    193       3.4981      0.00000
    194       3.6151      0.00000
 spin component 2
 k-point     5 :      -0.3333    0.3333    0.5000
  band No.  band energies     occupation
    170       1.1636      1.00000
    171       1.2351      1.00000
    172       2.6148      0.00000
    173       2.7598      0.00000

Direct transitions in r²SCAN+rVV10+U in ordering F3-15 (P1), with oscillator strengths f along x, y, z
lowest: 0.523 eV at (0.333, 0, 0) in spin 2, (I p 38%, Cu d 33% and Br p 27%) → (Cu d 54%, I p 23% and Br p 19%), f = 0.0001, 0.0060, 0.0051
lowest with f ≥ 0.05: 0.657 eV at (-0.333, 0.333, 0.5) in spin 2, (I p 44%, Cu d 31% and Br p 22%) → (Cu d 52%, I p 25% and Br p 20%), f = 0.0545, 0.0008, 0.0103

First and highest prominent peaks of the mean ε₂ below 11 eV in ordering F3-15 (P1)
6.32 eV: 3.28, Br p → Cr d 31% and Cu d → Cr d 14%

Gap within each spin in ordering F3-15 (P1), in r²SCAN+U and in HSE06, both at 500 eV on a 2×2×1 mesh plus the band edges' points, with no rVV10 (eV)
spin 1: 1.46, 2.13
spin 2: 0.50, 1.38

Highest prominent peak of the loss function below 25 eV in ordering F3-15 (P1)
23.1 eV: 2.64
the last 2 eV aren't reliable (no local fields, and the bands are running out)

Colour of daylight after 10 µm in ordering F3-15 (P1) (CIELAB)
after the shift: L* 0, a* 0, b* 0
with no shift: L* 0, a* 0, b* 0

Weighted means (± is the change between k-meshes, and at least the last digit)
Gap in r²SCAN+rVV10+U (eV): 0.39; by ordering 0.42, 0.41, 0.30
Gap in HSE06 (eV): 1.28 ± 0.01; by ordering 1.25, 1.32, 1.30
Least direct gap after the shift (eV): 1.38 ± 0.01; by ordering 1.36, 1.45, 1.33
Gap in HSE06 with r²SCAN+U's spin–orbit change (eV): 1.16 ± 0.01; by ordering 0.95, 1.36, 1.40
Mean electronic permittivity after the shift: 5.09 ± 0.02; by ordering 5.11, 5.05, 5.14
Most that the missing bands could add to it, by the sum rule: 0.19; by ordering 0.19, 0.19, 0.19
Mean permittivity with no shift: 6.09; by ordering 6.01, 6.00, 6.54
Mean index at 1064 nm: 2.361 ± 0.013; by ordering 2.361, 2.331, 2.422
Birefringence at 1064 nm without local fields: 0.241 ± 0.043; by ordering 0.236, 0.209, 0.326
Energy at which absorption first reaches 1 per µm (eV): 1.40 ± 0.01; by ordering 1.38, 1.47, 1.33
Absorption 0.5 eV above the least direct gap (1/µm): 3.4 ± 0.3; by ordering 3.0, 3.4, 4.9
Ideal solar efficiency of a 500 nm film (%): 28.5 ± 0.2; by ordering 28.3, 27.2, 31.9
Solar limit of a perfect absorber with the same gap (%): 33.2 ± 0.1; by ordering 33.0, 33.4, 33.1



Wall time and hardware
r²SCAN+rVV10+U, self-consistent (for the spectrum), in VASP at 600 eV, 42 atoms of F3-15 (P1), 8 k-points, 240 bands: 1568 s on 60 CPU cores (Intel(R) Xeon(R) Processor)
r²SCAN+rVV10+U, dielectric function at the held density (for the spectrum), in VASP at 600 eV, 42 atoms of F3-15 (P1), 2 k-points, 540 bands: 261 s on 60 CPU cores (Intel(R) Xeon(R) Processor)
r²SCAN+rVV10+U, dielectric function at the held density (for the spectrum), in VASP at 600 eV, 42 atoms of F3-15 (P1), 8 k-points, 540 bands: 992 s on 60 CPU cores (Intel(R) Xeon(R) Processor)
r²SCAN+rVV10+U, dipoles at single k-points at the held density (for the spectrum), in VASP at 600 eV, 42 atoms of F3-15 (P1), 3 k-points, 240 bands: 437 s on 60 CPU cores (Intel(R) Xeon(R) Processor)
r²SCAN+U, self-consistent (for HSE06's gap), in VASP at 500 eV, 42 atoms of F3-15 (P1), 4 k-points, 230 bands: 511 s on 16 CPU cores (AMD EPYC)
r²SCAN+U, continued with the band edges' points (for HSE06's gap), in VASP at 500 eV, 42 atoms of F3-15 (P1), 5 k-points, 232 bands: 400 s on 16 CPU cores (AMD EPYC)
HSE06, self-consistent from converged r²SCAN+U orbitals (for HSE06's gap), in VASP at 500 eV, 42 atoms of F3-15 (P1), 5 k-points, 208 bands: 3772 s on 16 CPU cores (AMD EPYC)
r²SCAN+U, self-consistent (for the error bar of HSE06's gap), in VASP at 500 eV, 42 atoms of F3-15 (P1), 1 k-point, 232 bands: 447 s on 16 CPU cores (AMD EPYC)
r²SCAN+U, continued with the band edges' points (for the error bar of HSE06's gap), in VASP at 500 eV, 42 atoms of F3-15 (P1), 2 k-points, 230 bands: 509 s on 16 CPU cores (AMD EPYC)
HSE06, self-consistent from converged r²SCAN+U orbitals (for the error bar of HSE06's gap), in VASP at 500 eV, 42 atoms of F3-15 (P1), 2 k-points, 208 bands: 1417 s on 16 CPU cores (AMD EPYC)
r²SCAN+U, self-consistent (for the spin–orbit change), in VASP at 500 eV, 42 atoms of F3-15 (P1), 2 k-points, 230 bands: 519 s on 16 CPU cores (AMD EPYC)
r²SCAN+U, continued with the band edges' points (for the spin–orbit change), in VASP at 500 eV, 42 atoms of F3-15 (P1), 3 k-points, 232 bands: 422 s on 16 CPU cores (AMD EPYC)
Rough PBE+U steps, only to start the orbitals of spinors (for the spin–orbit change), in VASP at 500 eV, 42 atoms of F3-15 (P1), 2 k-points, 460 bands: 522 s on 16 CPU cores (AMD EPYC)
r²SCAN+U with spin–orbit coupling, self-consistent (for the spin–orbit change), in VASP at 500 eV, 42 atoms of F3-15 (P1), 2 k-points, 460 bands: 2817 s on 16 CPU cores (AMD EPYC)
r²SCAN+U with spin–orbit coupling, continued with the band edges' points (for the spin–orbit change), in VASP at 500 eV, 42 atoms of F3-15 (P1), 3 k-points, 460 bands: 1231 s on 16 CPU cores (AMD EPYC)
r²SCAN+rVV10+U, self-consistent (for the spectrum), in VASP at 600 eV, 42 atoms of F3-262 (P1), 8 k-points, 240 bands: 1216 s on 60 CPU cores (AMD EPYC)
r²SCAN+rVV10+U, dielectric function at the held density (for the spectrum), in VASP at 600 eV, 42 atoms of F3-262 (P1), 2 k-points, 540 bands: 217 s on 60 CPU cores (AMD EPYC)
r²SCAN+rVV10+U, dielectric function at the held density (for the spectrum), in VASP at 600 eV, 42 atoms of F3-262 (P1), 8 k-points, 540 bands: 844 s on 60 CPU cores (AMD EPYC)
r²SCAN+rVV10+U, dipoles at single k-points at the held density (for the spectrum), in VASP at 600 eV, 42 atoms of F3-262 (P1), 4 k-points, 240 bands: 579 s on 60 CPU cores (AMD EPYC)
r²SCAN+U, self-consistent (for HSE06's gap), in VASP at 500 eV, 42 atoms of F3-262 (P1), 4 k-points, 230 bands: 1264 s on 16 CPU cores (Intel(R) Xeon(R) Processor @ 2.80GHz)
r²SCAN+U, continued with the band edges' points (for HSE06's gap), in VASP at 500 eV, 42 atoms of F3-262 (P1), 6 k-points, 230 bands: 953 s on 16 CPU cores (Intel(R) Xeon(R) Processor @ 2.80GHz)
HSE06, self-consistent from converged r²SCAN+U orbitals (for HSE06's gap), in VASP at 500 eV, 42 atoms of F3-262 (P1), 6 k-points, 208 bands: 8084 s on 16 CPU cores (Intel(R) Xeon(R) Processor @ 2.80GHz)
r²SCAN+U, self-consistent (for the error bar of HSE06's gap), in VASP at 500 eV, 42 atoms of F3-262 (P1), 1 k-point, 232 bands: 201 s on 16 CPU cores (AMD EPYC)
r²SCAN+U, continued with the band edges' points (for the error bar of HSE06's gap), in VASP at 500 eV, 42 atoms of F3-262 (P1), 3 k-points, 232 bands: 253 s on 16 CPU cores (AMD EPYC)
HSE06, self-consistent from converged r²SCAN+U orbitals (for the error bar of HSE06's gap), in VASP at 500 eV, 42 atoms of F3-262 (P1), 3 k-points, 208 bands: 950 s on 16 CPU cores (AMD EPYC)
r²SCAN+U, self-consistent (for the spin–orbit change), in VASP at 500 eV, 42 atoms of F3-262 (P1), 2 k-points, 230 bands: 558 s on 16 CPU cores (AMD EPYC)
r²SCAN+U, continued with the band edges' points (for the spin–orbit change), in VASP at 500 eV, 42 atoms of F3-262 (P1), 4 k-points, 230 bands: 591 s on 16 CPU cores (AMD EPYC)
Rough PBE+U steps, only to start the orbitals of spinors (for the spin–orbit change), in VASP at 500 eV, 42 atoms of F3-262 (P1), 2 k-points, 460 bands: 636 s on 16 CPU cores (AMD EPYC)
r²SCAN+U with spin–orbit coupling, self-consistent (for the spin–orbit change), in VASP at 500 eV, 42 atoms of F3-262 (P1), 2 k-points, 460 bands: 2967 s on 16 CPU cores (AMD EPYC)
r²SCAN+U with spin–orbit coupling, continued with the band edges' points (for the spin–orbit change), in VASP at 500 eV, 42 atoms of F3-262 (P1), 4 k-points, 460 bands: 2832 s on 16 CPU cores (AMD EPYC)
r²SCAN+rVV10+U, self-consistent (for the spectrum), in VASP at 600 eV, 42 atoms of F3-566 (P1), 8 k-points, 240 bands: 1894 s on 60 CPU cores (AMD EPYC)
r²SCAN+rVV10+U, dielectric function at the held density (for the spectrum), in VASP at 600 eV, 42 atoms of F3-566 (P1), 2 k-points, 540 bands: 349 s on 60 CPU cores (AMD EPYC)
r²SCAN+rVV10+U, dielectric function at the held density (for the spectrum), in VASP at 600 eV, 42 atoms of F3-566 (P1), 8 k-points, 540 bands: 1403 s on 60 CPU cores (AMD EPYC)
r²SCAN+rVV10+U, dipoles at single k-points at the held density (for the spectrum), in VASP at 600 eV, 42 atoms of F3-566 (P1), 3 k-points, 240 bands: 771 s on 60 CPU cores (AMD EPYC)
r²SCAN+U, self-consistent (for HSE06's gap), in VASP at 500 eV, 42 atoms of F3-566 (P1), 4 k-points, 230 bands: 902 s on 16 CPU cores (AMD EPYC)
r²SCAN+U, continued with the band edges' points (for HSE06's gap), in VASP at 500 eV, 42 atoms of F3-566 (P1), 4 k-points, 230 bands: 392 s on 16 CPU cores (AMD EPYC)
HSE06, self-consistent from converged r²SCAN+U orbitals (for HSE06's gap), in VASP at 500 eV, 42 atoms of F3-566 (P1), 4 k-points, 208 bands: 4796 s on 16 CPU cores (AMD EPYC)
r²SCAN+U, self-consistent (for the error bar of HSE06's gap), in VASP at 500 eV, 42 atoms of F3-566 (P1), 1 k-point, 232 bands: 410 s on 16 CPU cores (Intel(R) Xeon(R) Processor @ 2.80GHz)
r²SCAN+U, continued with the band edges' points (for the error bar of HSE06's gap), in VASP at 500 eV, 42 atoms of F3-566 (P1), 2 k-points, 230 bands: 417 s on 16 CPU cores (Intel(R) Xeon(R) Processor @ 2.80GHz)
HSE06, self-consistent from converged r²SCAN+U orbitals (for the error bar of HSE06's gap), in VASP at 500 eV, 42 atoms of F3-566 (P1), 2 k-points, 208 bands: 913 s on 16 CPU cores (Intel(R) Xeon(R) Processor @ 2.80GHz)
r²SCAN+U, self-consistent (for the spin–orbit change), in VASP at 500 eV, 42 atoms of F3-566 (P1), 2 k-points, 230 bands: 764 s on 16 CPU cores (Intel(R) Xeon(R) Processor @ 2.80GHz)
r²SCAN+U, continued with the band edges' points (for the spin–orbit change), in VASP at 500 eV, 42 atoms of F3-566 (P1), 2 k-points, 230 bands: 387 s on 16 CPU cores (Intel(R) Xeon(R) Processor @ 2.80GHz)
Rough PBE+U steps, only to start the orbitals of spinors (for the spin–orbit change), in VASP at 500 eV, 42 atoms of F3-566 (P1), 2 k-points, 460 bands: 795 s on 16 CPU cores (Intel(R) Xeon(R) Processor @ 2.80GHz)
r²SCAN+U with spin–orbit coupling, self-consistent (for the spin–orbit change), in VASP at 500 eV, 42 atoms of F3-566 (P1), 2 k-points, 460 bands: 5652 s on 16 CPU cores (Intel(R) Xeon(R) Processor @ 2.80GHz)
r²SCAN+U with spin–orbit coupling, continued with the band edges' points (for the spin–orbit change), in VASP at 500 eV, 42 atoms of F3-566 (P1), 2 k-points, 460 bands: 1337 s on 16 CPU cores (Intel(R) Xeon(R) Processor @ 2.80GHz)

Further known sources of error: the limited number of empty bands.
